# A shear to the peak of the stress for F1-1: Ti2Sn3S7O28

Its self-consistent runs, the preliminary ones and those for corrections included. Energies and band edges depend on the cutoff and k-points, and different programs and functionals share no zero. A gap that is reported also takes in k-points off these meshes
| Program | Functional | Cutoff (eV) | Cell | Å³/atom | k-points | Energy (eV) | Band edges on its mesh (eV) | Pressure (GPa) | Largest force (eV/Å) |
| --- | --- | --- | --- | --- | --- | --- | --- | --- | --- |
| Our DFT code | r2scan+rvv10 | 500 | Ti2Sn3S7O28 | 13.740 | 11 | −45360.82669 | 3.9528 6.1994 | 0.001 | 0.0029 |
| Our DFT code | r2scan+rvv10 | 500 | Ti2Sn3S7O28 | 13.740 | 43 | −45360.82679 | 3.9547 6.1995 | 0.001 | 0.0030 |
| Our DFT code | r2scan+rvv10 | 500 | Ti2Sn3S7O28 | 13.740 | 16 | −45360.82274 | 3.9111 6.2049 | −0.011 | 0.0021 |
| Our DFT code | r2scan+rvv10 | 500 | Ti2Sn3S7O28 | 13.878 | 16 | −45360.80981 | 3.7626 6.0731 | −0.346 | 0.0013 |
| Our DFT code | r2scan+rvv10 | 500 | Ti2Sn3S7O28 | 13.878 | 16 | −45360.80985 | 3.7598 6.0976 | −0.395 | 0.0016 |
| Our DFT code | r2scan+rvv10 | 500 | Ti2Sn3S7O28 | 13.878 | 16 | −45360.81665 | 3.7619 6.1026 | −0.250 | 0.0020 |
| Our DFT code | r2scan+rvv10 | 500 | Ti2Sn3S7O28 | 13.740 | 16 | −45360.81780 | 3.9110 6.2018 | −0.005 | 0.0014 |
| Our DFT code | r2scan+rvv10 | 500 | Ti2Sn3S7O28 | 13.740 | 16 | −45360.81852 | 3.9121 6.2090 | 0.017 | 0.0024 |
| Our DFT code | r2scan+rvv10 | 500 | Ti2Sn3S7O28 | 13.736 | 16 | −45360.82297 | 3.9155 6.2096 | 0.001 | 0.0012 |
| Our DFT code | r2scan+rvv10 | 500 | Ti2Sn3S7O28 | 13.721 | 16 | −45360.76840 | 3.8284 6.2294 | 0.086 | 0.0022 |
| Our DFT code | r2scan+rvv10 | 500 | Ti2Sn3S7O28 | 13.781 | 16 | −45360.77008 | 3.7654 6.1841 | −0.007 | 0.0020 |
| Our DFT code | r2scan+rvv10 | 500 | Ti2Sn3S7O28 | 13.775 | 16 | −45360.77016 | 3.7716 6.1882 | −0.001 | 0.0012 |
| Our DFT code | r2scan+rvv10 | 500 | Ti2Sn3S7O28 | 13.826 | 16 | −45360.64721 | 3.6643 6.1493 | 0.171 | 0.0009 |
| Our DFT code | r2scan+rvv10 | 500 | Ti2Sn3S7O28 | 13.930 | 16 | −45360.65168 | 3.5644 6.0635 | 0.023 | 0.0008 |
| Our DFT code | r2scan+rvv10 | 500 | Ti2Sn3S7O28 | 13.935 | 16 | −45360.65192 | 3.5601 6.0587 | −0.003 | 0.0018 |
| Our DFT code | r2scan+rvv10 | 500 | Ti2Sn3S7O28 | 14.094 | 16 | −45360.55029 | 3.4519 5.9629 | 0.194 | 0.0017 |
| Our DFT code | r2scan+rvv10 | 500 | Ti2Sn3S7O28 | 14.173 | 16 | −45360.55441 | 3.3742 5.8981 | 0.012 | 0.0015 |
| Our DFT code | r2scan+rvv10 | 500 | Ti2Sn3S7O28 | 14.187 | 16 | −45360.55448 | 3.3622 5.8896 | 0.005 | 0.0017 |
| Our DFT code | r2scan+rvv10 | 500 | Ti2Sn3S7O28 | 14.192 | 16 | −45360.55449 | 3.3569 5.8860 | −0.002 | 0.0021 |
| Our DFT code | r2scan+rvv10 | 500 | Ti2Sn3S7O28 | 13.855 | 16 | −45360.71266 | 3.6513 6.1238 | −0.020 | 0.0013 |
| Our DFT code | r2scan+rvv10 | 500 | Ti2Sn3S7O28 | 13.846 | 16 | −45360.71263 | 3.6600 6.1319 | −0.001 | 0.0009 |
| Our DFT code | r2scan+rvv10 | 500 | Ti2Sn3S7O28 | 14.015 | 16 | −45360.59435 | 3.4998 5.9909 | 0.036 | 0.0021 |
| Our DFT code | r2scan+rvv10 | 500 | Ti2Sn3S7O28 | 14.030 | 16 | −45360.59518 | 3.4870 5.9724 | 0.006 | 0.0016 |
| Our DFT code | r2scan+rvv10 | 500 | Ti2Sn3S7O28 | 14.034 | 16 | −45360.59515 | 3.4833 5.9692 | −0.000 | 0.0011 |
| Our DFT code | r2scan+rvv10 | 500 | Ti2Sn3S7O28 | 13.811 | 16 | −45360.74255 | 3.7121 6.1605 | −0.007 | 0.0015 |
| Our DFT code | r2scan+rvv10 | 500 | Ti2Sn3S7O28 | 13.807 | 16 | −45360.74254 | 3.7157 6.1634 | −0.000 | 0.0007 |
